# A search for the first reaction for S1: K4CrIr2O8

Its self-consistent runs, the preliminary ones and those for corrections included. Energies and band edges depend on the cutoff and k-points, and different programs and functionals share no zero
| Program | Functional | Cutoff (eV) | Cell | Å³/atom | k-points | Energy (eV) | Pressure (GPa) | Largest force (eV/Å) |
| --- | --- | --- | --- | --- | --- | --- | --- | --- |
| VASP | r2scan+rvv10 (spin) | 500 | K8Cr4O16 | 16.925 | 6 | −284.39742 |  | 0.3040 |
| VASP | r2scan+rvv10 | 600 | K8Cr4O16 | 15.991 | 5 | −284.65547 | 0.025 | 0.0145 |
| VASP | r2scan+rvv10 | 600 | K8Cr4O16 | 15.991 | 16 | −284.65645 | −0.056 | 0.0129 |
| VASP | r2scan+rvv10 (spin) | 500 | K3Ir1O4 | 17.762 | 9 | −111.51747 |  | 0.1049 |
| VASP | r2scan+rvv10 (spin) | 600 | K3Ir1O4 | 17.081 | 9 | −111.55296 | −0.027 | 0.0016 |
| VASP | r2scan+rvv10 (spin) | 600 | K3Ir1O4 | 17.081 | 30 | −111.55493 | −0.023 | 0.0044 |
| VASP | r2scan+rvv10 | 500 | K3Ir1O4 | 17.081 | 13 | −110.87739 |  | 0.0024 |
| VASP | r2scan+rvv10 (spin) | 500 | K3Ir1O4 | 17.081 | 13 | −111.54655 |  | 0.0046 |
| VASP | r2scan+rvv10 (spin) | 500 | K6Ir2O8 | 17.081 | 10 | −223.08209 |  | 0.0076 |
| VASP | r2scan+rvv10 (spin) | 500 | K6Ir2O8 | 17.081 | 12 | −223.08597 |  | 0.0057 |
| VASP | r2scan+rvv10 (spin) | 600 | K3Ir1O4 | 17.081 | 27 | −111.55494 | −0.024 | 0.0047 |
| VASP | r2scan+rvv10 (spin) | 500 | K12Ir12O36 | 14.113 | 4 | −1012.69524 |  | 0.1643 |
| VASP | r2scan+rvv10 | 600 | K12Ir12O36 | 13.895 | 4 | −1012.74924 | 0.063 | 0.0134 |
| VASP | r2scan+rvv10 (spin) | 500 | K12Ir12O36 | 13.895 | 4 | −1012.67920 |  | 0.0216 |
| VASP | r2scan+rvv10 | 500 | K12Ir12O36 | 13.895 | 4 | −1012.67104 |  | 0.0244 |
| VASP | r2scan+rvv10 (spin) | 500 | K12Ir12O36 | 13.895 | 4 | −1012.76853 |  | 0.0972 |
| VASP | r2scan+rvv10 (spin) | 500 | K12Ir12O36 | 13.895 | 6 | −1012.66941 |  | 0.0261 |
| VASP | r2scan+rvv10 (spin) | 600 | K12Ir12O36 | 13.895 | 8 | −1012.74158 | 0.069 | 0.0204 |
| VASP | r2scan+rvv10 (spin) | 600 | K12Ir12O36 | 13.895 | 8 | −1012.83064 | 0.308 | 0.1227 |
| VASP | r2scan+rvv10 (spin) | 500 | Al10O16 | 9.125 | 8 | −240.58110 |  | 0.3450 |
| VASP | r2scan+rvv10 (spin) | 600 | Al10O16 | 9.067 | 8 | −240.60409 | 0.069 | 0.0064 |
| VASP | r2scan+rvv10 | 500 | Al10O16 | 9.067 | 10 | −240.20850 |  | 0.4607 |
| VASP | r2scan+rvv10 (spin) | 500 | Al10O16 | 9.067 | 10 | −240.61186 |  | 0.0063 |
| VASP | r2scan+rvv10 (spin) | 500 | Al10O16 | 9.067 | 10 | −240.59540 |  | 0.0713 |
| VASP | r2scan+rvv10 (spin) | 500 | Al10O16 | 9.067 | 18 | −240.40103 |  | 0.2469 |
| VASP | r2scan+rvv10 (spin) | 600 | Al10O16 | 9.067 | 24 | −240.60616 | 0.078 | 0.0062 |
| VASP | r2scan+rvv10 (spin) | 500 | Al4O6 | 8.514 | 13 | −95.09788 |  | 0.0292 |
| VASP | r2scan+rvv10 | 600 | Al4O6 | 8.441 | 10 | −95.10422 | 0.030 | 0.0027 |
| VASP | r2scan+rvv10 | 600 | Al4O6 | 8.441 | 32 | −95.10554 | 0.064 | 0.0028 |
| VASP | r2scan+rvv10 (spin) | 500 | Al4O6 | 9.364 | 20 | −94.79500 |  | 0.0631 |
| VASP | r2scan+rvv10 | 600 | Al4O6 | 9.300 | 13 | −94.79479 | 0.026 | 0.0050 |
| VASP | r2scan+rvv10 | 600 | Al4O6 | 9.300 | 69 | −94.79680 | 0.010 | 0.0049 |
| VASP | r2scan+rvv10 (spin) | 500 | Al16O24 | 8.998 | 8 | −379.15759 |  | 0.0680 |
| VASP | r2scan+rvv10 | 600 | Al16O24 | 8.921 | 6 | −379.18509 | −0.020 | 0.0148 |
| VASP | r2scan+rvv10 | 600 | Al16O24 | 8.921 | 18 | −379.18873 | 0.034 | 0.0150 |
| VASP | r2scan+rvv10 (spin) | 500 | Ir2O4 | 10.664 | 15 | −134.28902 |  | 0.1176 |
| VASP | r2scan+rvv10 | 600 | Ir2O4 | 10.547 | 24 | −134.25756 | −0.001 | 0.0048 |
| VASP | r2scan+rvv10 (spin) | 500 | Ir2O4 | 10.547 | 30 | −134.26945 |  | 0.0255 |
| VASP | r2scan+rvv10 | 500 | Ir2O4 | 10.547 | 30 | −134.26822 |  | 0.0537 |
| VASP | r2scan+rvv10 (spin) | 500 | Ir2O4 | 10.547 | 30 | −134.26822 |  | 0.0532 |
| VASP | r2scan+rvv10 (spin) | 500 | Ir4O8 | 10.547 | 33 | −268.55210 |  | 0.0338 |
| VASP | r2scan+rvv10 | 500 | Ir2O4 | 10.547 | 33 | −134.27674 |  | 0.0377 |
| VASP | r2scan+rvv10 (spin) | 600 | Ir2O4 | 10.547 | 84 | −134.27551 | −0.058 | 0.0197 |
| VASP | r2scan+rvv10 (spin) | 600 | Ir2O4 | 10.547 | 84 | −134.27551 | −0.063 | 0.0197 |
| VASP | r2scan+rvv10 (spin) | 500 | K16Al16O32 | 14.321 | 4 | −604.81693 |  | 0.1009 |
| VASP | r2scan+rvv10 | 600 | K16Al16O32 | 14.055 | 3 | −604.88694 | −0.032 | 0.0158 |
| VASP | r2scan+rvv10 | 600 | K16Al16O32 | 14.055 | 12 | −604.89090 | −0.039 | 0.0166 |
| VASP | r2scan+rvv10 (spin) | 500 | K8Ir12O28 | 12.794 | 6 | −915.02301 |  | 0.5199 |
| VASP | r2scan+rvv10 (spin) | 600 | K8Ir12O28 | 12.692 | 9 | −915.14357 | 0.025 | 0.0119 |
| VASP | r2scan+rvv10 | 500 | K8Ir12O28 | 12.692 | 12 | −914.27626 |  | 0.6320 |
| VASP | r2scan+rvv10 (spin) | 500 | K8Ir12O28 | 12.692 | 12 | −915.11207 |  | 0.0420 |
| VASP | r2scan+rvv10 (spin) | 500 | K8Ir12O28 | 12.692 | 12 | −915.04324 |  | 0.1014 |
| VASP | r2scan+rvv10 (spin) | 500 | K8Ir12O28 | 12.692 | 12 | −914.95336 |  | 0.3304 |
| VASP | r2scan+rvv10 (spin) | 500 | K8Ir12O28 | 12.692 | 12 | −915.11206 |  | 0.0428 |
| VASP | r2scan+rvv10 (spin) | 500 | K8Ir12O28 | 12.692 | 12 | −914.91137 |  | 0.3328 |
| VASP | r2scan+rvv10 (spin) | 500 | K8Ir12O28 | 12.692 | 12 | −915.09984 |  | 0.0297 |
| VASP | r2scan+rvv10 (spin) | 500 | K8Ir12O28 | 12.692 | 12 | −914.96131 |  | 0.3433 |
| VASP | r2scan+rvv10 (spin) | 600 | K8Ir12O28 | 12.692 | 24 | −915.13718 | 0.000 | 0.0280 |
